# Excerpts of the magnetic runs: MnV3Pd2F21 (part 3 of 6)

These runs are our DFT code's, and start from VASP's structure. Unless another functional is named they are based on r²SCAN, with a Hubbard U where the polymorph has one.

The nominal charges in MnV3Pd2F21 are Mn +2, V +5, Pd +2 and F -1.



Occupation-matrix control in r²SCAN+U, polymorph F3, V with 0 electrons on four of the cell's six V ions, over which the whole cell's energy is shared, while the others start as they last ended: 1 of 1 starts converged (the shell has 1 high-spin filling), and the lowest 1 are listed. Heights are counted from the state that the search began with, which lies below them all
start           above lowest (eV an ion)  gap (eV)  moments (μB)
↑ none, ↓ none  0.0001                    1.55      V |m| 0.01 to 0.80 Mn +3.36,+3.37 Pd |m| 0.00 to 0.01

Occupation-matrix control in r²SCAN+U, polymorph F3, V with 1 electrons on two of the cell's six V ions, over which the whole cell's energy is shared, while the others start as they last ended: 5 of 5 starts converged (the shell has 5 high-spin fillings), and the lowest 5 are listed
start            above lowest (eV an ion)  gap (eV)  moments (μB)
↑ xz, ↓ none     0.0000                    1.55      V |m| 0.01 to 0.80 Mn +3.37,+3.37 Pd |m| 0.00 to 0.01
↑ yz, ↓ none     0.0000                    1.56      V |m| 0.01 to 0.80 Mn +3.37,+3.37 Pd |m| 0.00 to 0.01
↑ z2, ↓ none     0.0034                    1.56      V |m| 0.01 to 0.80 Mn +3.36,+3.37 Pd |m| 0.00 to 0.01
↑ xy, ↓ none     0.0036                    1.56      V |m| 0.01 to 0.80 Mn +3.36,+3.37 Pd |m| 0.00 to 0.01
↑ x2-y2, ↓ none  1.8888                    1.04      V |m| 0.01 to 0.75 Mn +3.37,+3.43 Pd |m| 0.00 to 0.04

Occupation-matrix control in r²SCAN+U, polymorph F3, Mn with 4 electrons: 9 of 9 starts converged (the shell has 5 high-spin fillings), and the lowest 9 are listed
start                     above lowest (eV an ion)  gap (eV)  moments (μB)
↑ z2 yz x2-y2 xy, ↓ none  0.0000                    1.56      V |m| 0.01 to 0.80 Mn +3.36,+3.37 Pd |m| 0.00 to 0.01
↑ z2 xz yz xy, ↓ none     0.0035                    1.56      V |m| 0.01 to 0.80 Mn +3.36,+3.37 Pd |m| 0.00 to 0.01
↑ z2 xz yz x2-y2, ↓ none  0.0035                    1.55      V |m| 0.01 to 0.80 Mn +3.36,+3.37 Pd |m| 0.00 to 0.01
↑ z2 xz x2-y2 xy, ↓ none  0.0037                    1.55      V |m| 0.01 to 0.80 Mn +3.36,+3.37 Pd |m| 0.00 to 0.01
↑ xz yz x2-y2 xy, ↓ none  1.0956                    0.46      V |m| 0.00 to 0.80 Mn +3.32,+3.32 Pd |m| 0.00 to 0.03
↑ xz yz xy, ↓ xy          1.2398                    2.04      V |m| 0.00 to 0.79 Mn +1.66,+1.66 Pd |m| 0.00 to 0.01
↑ xz yz xy, ↓ xz          1.5821                    1.95      V |m| 0.00 to 0.79 Mn +1.68,+1.67 Pd |m| 0.00 to 0.01
↑ yz xy, ↓ yz xy          1.6652                    2.01      V |m| 0.00 to 0.79 Mn +0.00,+0.00 Pd |m| 0.00 to 0.01
↑ xz xy, ↓ xz xy          1.6653                    2.01      V |m| 0.00 to 0.79 Mn +0.00,+0.00 Pd |m| 0.00 to 0.01

Occupation-matrix control in r²SCAN+U, polymorph F3, Pd with 8 electrons: 12 of 12 starts converged (the shell has 10 high-spin fillings), and the lowest 10 are listed
start                               above lowest (eV an ion)  gap (eV)  moments (μB)
↑ z2 xz yz x2-y2 xy, ↓ z2 xz x2-y2  0.0000                    1.56      V |m| 0.01 to 0.80 Mn +3.35,+3.37 Pd |m| 0.00 to 0.01
↑ z2 xz yz xy, ↓ z2 xz yz xy        0.0004                    1.56      V |m| 0.01 to 0.80 Mn +3.36,+3.37 Pd |m| 0.00 to 0.01
↑ xz yz x2-y2 xy, ↓ xz yz x2-y2 xy  0.0004                    1.56      V |m| 0.01 to 0.80 Mn +3.36,+3.37 Pd |m| 0.00 to 0.01
↑ z2 xz yz x2-y2 xy, ↓ z2 x2-y2 xy  0.0006                    1.56      V |m| 0.01 to 0.80 Mn +3.36,+3.37 Pd |m| 0.00 to 0.01
↑ z2 xz yz x2-y2 xy, ↓ z2 yz x2-y2  0.2338                    0.97      V |m| 0.01 to 0.80 Mn +3.40,+3.37 Pd |m| 0.00 to 1.35
↑ z2 xz yz x2-y2 xy, ↓ xz yz x2-y2  0.3692                    0.00      V |m| 0.01 to 0.80 Mn +3.44,+3.42 Pd |m| 0.01 to 1.27
↑ z2 xz yz x2-y2 xy, ↓ xz yz xy     0.7489                    0.11      F |m| 0.00 to 0.12 V |m| 0.02 to 0.81 Mn +3.43,+3.45 Pd |m| 1.27 to 1.32
↑ z2 xz yz x2-y2 xy, ↓ z2 xz yz     0.7489                    0.11      F |m| 0.00 to 0.12 V |m| 0.02 to 0.81 Mn +3.43,+3.45 Pd |m| 1.27 to 1.32
↑ z2 xz yz x2-y2 xy, ↓ xz x2-y2 xy  0.7489                    0.11      F |m| 0.00 to 0.12 V |m| 0.02 to 0.81 Mn +3.43,+3.45 Pd |m| 1.27 to 1.32
↑ z2 xz yz x2-y2 xy, ↓ z2 xz xy     0.7493                    0.04      F |m| 0.00 to 0.11 V |m| 0.02 to 0.81 Mn +3.43,+3.44 Pd |m| 1.25 to 1.32

U-ramping in r²SCAN+U, polymorph F3
share of U  E (eV)        gap (eV)
0           -87280.34934  0.576
0.1         -87276.34395  0.696
0.2         -87272.38304  0.8
0.4         -87264.57437  0.988
0.6         -87256.90024  1.18
0.8         -87249.35207  1.371
1           -87241.92689  1.554

The routes to the ground state at that U, polymorph F3. Each is named for its start, which the run is free to leave. The fillings tried have the nominal charge's count of electrons, or one within an electron of it. Where none of them beat the state that the search began with, an element's lowest filling is that state's
route                          E (eV)        gap (eV)  moments (μB)
lowest of all                  -87241.93389  1.555     V +0.01,+0.01,+0.01,+0.01,+0.80,+0.79 Mn +3.37,+3.37 Pd -0.00,+0.01,+0.00,-0.00
each element's lowest filling  -87241.92911  1.551     V +0.01,+0.01,+0.01,+0.01,+0.80,+0.79 Mn +3.35,+3.37 Pd -0.00,+0.01,+0.00,+0.00
Our code's search              -87241.92756  1.539     V +0.01,+0.01,+0.01,+0.01,-0.78,-0.79 Mn +3.36,+3.37 Pd -0.00,-0.00,+0.00,-0.00
U-ramping                      -87241.92689  1.554     V +0.01,+0.01,+0.01,+0.01,+0.80,+0.79 Mn +3.36,+3.37 Pd -0.00,+0.01,+0.00,+0.00

Unlike fillings after relaxation of the cell and atoms in r²SCAN+U+D4, polymorph F3. The spin orders are calculated on filling 1
state      atoms  volume (Å³ an atom)  space group  E (eV)        gap (eV)  moments (μB)
filling 1  54     14.896               P1           -87244.47225  1.452     V +0.01,+0.01,+0.01,+0.01,+0.80,+0.80 Mn +3.39,+3.39 Pd +0.00,+0.01,+0.00,-0.00
filling 2  54     14.727               P1           -87244.02641  0.426     F |m| 0.00 to 0.13 V +0.06,+0.02,+0.03,+0.02,+0.81,+0.81 Mn +3.41,+3.40 Pd +1.39,+1.44,+1.45,+1.41
filling 3  54     14.826               P1           -87244.37471  1.39      V +0.01,+0.01,+0.01,+0.02,+0.80,+0.79 Mn +3.35,+3.38 Pd +0.00,+0.01,+1.45,-0.00

The same in HSE06+D4, polymorph F3
state      E (eV)        gap (eV)  moments (μB)
filling 1  -87123.04804  2.079     V +0.01,+0.01,+0.01,+0.01,+0.77,+0.76 Mn +3.31,+3.31 Pd -0.00,+0.01,+0.01,+0.00
filling 3  -87122.62889  1.866     V +0.01,+0.01,+0.01,+0.01,+0.77,+0.75 Mn +3.27,+3.30 Pd -0.01,+0.01,+1.45,+0.00
filling 2  -87121.22984  0.749     F |m| 0.00 to 0.14 V +0.04,+0.02,+0.02,+0.02,+0.77,+0.77 Mn +3.32,+3.30 Pd +1.39,+1.43,+1.45,+1.40

The primitive cell to which the supercells and wavevectors below refer, and its spins, polymorph F3
a =   7.1098   0.0067   0.0204  (Å; length 7.110)
b =   0.2688   7.2180   0.0093  (Å; length 7.223)
c =   2.4985   0.6209  15.6827  (Å; length 15.893)
element  fractional position   moment (μB)
V        0.5022 0.4111 0.0084  +0.81
V        0.4851 0.1008 0.4974  +0.80
Mn       0.9809 0.5996 0.5027  +3.39
Mn       0.5042 0.9097 0.0062  +3.39

Collinear spin orders in r²SCAN+U, polymorph F3: the lowest 14 of 38, each against parallel spins in its own supercell (rows of the matrix on the primitive cell)
supercell    spins     above parallel (meV a primitive cell)  gap (eV)
100/010/001  uuud      -3.513                                 1.45
100/010/001  udud      -2.037                                 1.45
100/010/002  uuuuuuud  -1.658                                 1.44
101/010/002  uuuuduuu  -1.489                                 1.46
101/011/002  uuuuduuu  -1.489                                 1.46
101/010/002  uuudddud  -0.754                                 1.46
100/011/002  uuuudduu  -0.325                                 1.46
101/011/002  uduuduuu  -0.056                                 1.46
100/010/002  udddduuu  1.094                                  1.45
100/010/002  uuuddddu  1.294                                  1.46
100/010/001  uduu      1.458                                  1.46
100/010/002  uuuudddd  4.658                                  1.46
100/011/002  uuuuuudd  5.692                                  1.52
100/011/002  uuuduudu  5.724                                  1.52

The order that is called the lowest from here on, polymorph F3
uuud in 100/010/001

Heisenberg fit, E = −Σ J s·s′ over pairs of unit spins within 8.75 Å, polymorph F3: 38 orders, rms energy 7.322 meV, rms miss of an order that is left out 3.103 meV
pair   distance (Å)  pairs a cell  J (meV)         error (meV)
Mn–Mn  7.11–7.11     2             1.324           0.322
Mn–Mn  7.22–7.22     2             0.763           0.298
Mn–Mn  8.41–8.41     1             not determined
Mn–Mn  8.54–8.54     1             not determined
Mn–V   3.60–3.62     2             -0.442          0.304
Mn–V   4.96–4.98     2             0.464           0.340
Mn–V   5.15–5.18     2             0.569           0.332
Mn–V   7.84–7.86     2             not determined
Mn–V   7.97–7.97     1             not determined
Mn–V   8.09–8.10     2             not determined
Mn–V   8.16–8.16     1             not determined
Mn–V   8.28–8.28     2             not determined
V–V    7.11–7.11     2             -0.063          0.323
V–V    7.22–7.22     2             -0.056          0.304
V–V    7.97–7.97     1             not determined
V–V    8.54–8.55     1             not determined

Our DFT code, HSE06, polymorph F3, the lowest order, run in supercell 100/010/001
Crystal: 54 atoms, lattice volume = 804.385 Å³
Magnetization: 2.0000 μB (238.0000 up, 236.0000 down)
Absolute magnetization: 11.1758 μB (∫|ρ↑−ρ↓|, with the PAW one-centre terms)
E sigma→0 (E₀):  -87118.377073 eV

Our DFT code, HSE06, polymorph F3, a rival (udud in 100/010/001), run in supercell 100/010/001
Crystal: 54 atoms, lattice volume = 804.385 Å³
Magnetization: 0.0000 μB (237.0000 up, 237.0000 down)
Absolute magnetization: 11.2312 μB (∫|ρ↑−ρ↓|, with the PAW one-centre terms)
E sigma→0 (E₀):  -87118.375896 eV

That rival above the lowest order, polymorph F3. It is the closest among the orders that fit one supercell with the lowest, kept their moments before the hybrid and differ from it in the fitted pairs' alignments. The hybrid's difference is rounded to a hundredth of a meV
functional  meV a primitive cell
r²SCAN+U    1.476
HSE06       1.180

No Monte Carlo for polymorph F3, as the fit doesn't determine the couplings: it misses an order that is left out by over two fifths of the rms energy
range of the orders' energies, a spin, over k_B (K): 42.8

The lowest order after its own relaxation in r²SCAN+U+D4, polymorph F3
state         atoms  volume (Å³ an atom)  space group  E (eV)        gap (eV)  moments (μB)
lowest order  54     14.884               P1           -87244.47591  1.451     V +0.01,+0.01,-0.01,-0.01,+0.79,+0.80 Mn +3.39,-3.39 Pd -0.00,+0.01,+0.00,-0.00



Our DFT code, the lowest of the runs with spin–orbit coupling, polymorph F3. Fully relativistic potentials give this energy a zero of its own.
  R²SCAN+U gives a shell that isn't half full too little orbital moment, in an f shell by several times, so its orbital and total
  moments here are unreliable
Magnetization: |M| = 1.9938 μB,  M = (-0.0028, +1.4046, +1.4151) μB
E sigma→0 (E₀):  -87203.785737 eV
--- Hubbard shell moments (per corrected site; Tr N in electrons; μ in μ_B) ---
  shell 0 (V): Tr N=2.7347  μ_S=(+0.0000, +0.0079, +0.0080)  μ_L=(+0.0001, -0.0002, -0.0001)  μ=(+0.0001, +0.0077, +0.0078)
  shell 1 (V): Tr N=2.7350  μ_S=(+0.0000, +0.0097, +0.0097)  μ_L=(+0.0000, -0.0002, -0.0002)  μ=(+0.0001, +0.0095, +0.0095)
  shell 2 (V): Tr N=2.7324  μ_S=(-0.0000, -0.0102, -0.0101)  μ_L=(+0.0000, +0.0000, +0.0000)  μ=(-0.0000, -0.0102, -0.0101)
  shell 3 (V): Tr N=2.7326  μ_S=(+0.0000, -0.0100, -0.0100)  μ_L=(+0.0000, +0.0002, +0.0001)  μ=(+0.0000, -0.0098, -0.0099)
  shell 4 (V): Tr N=2.7619  μ_S=(+0.0001, +0.7436, +0.7435)  μ_L=(+0.0000, -0.0148, -0.0134)  μ=(+0.0001, +0.7287, +0.7301)
  (the other shells' lines are left out)

Our DFT code, high-frequency dielectric tensor by linear response in HSE06, polymorph F3, and the hybrid's share of exact exchange
  2.567    0.018    0.020
  0.018    2.609    0.004
  0.020    0.004    2.336
3 / trace = 3 / 7.512 = 0.399
Our DFT code warned that the k-mesh looks too coarse for this response.

On the structure relaxed in r2SCAN+EpsX+D4, polymorph F3 (54 atoms, P1, 14.779 Å³ an atom). The gaps are between the points of a coarse k-mesh, and so are upper limits
method and order                E (eV)        gap (eV)  net moment (μB)  moments (μB)
r2SCAN+EpsX+D4, lowest order    -87226.14204  4.989     2.0              V +0.00,+0.00,-0.00,-0.00,+0.76,+0.76 Mn +3.31,-3.31 Pd -0.01,+0.01,+0.01,-0.01
r2SCAN+EpsX+D4, parallel spins  -87226.13414  4.996     10.0             V +0.00,+0.00,+0.00,+0.00,+0.77,+0.76 Mn +3.32,+3.31 Pd +0.01,+0.01,+0.01,+0.01
HSE06+D4, lowest order          -87123.12327  2.233     2.0              V +0.01,+0.01,-0.01,-0.01,+0.73,+0.74 Mn +3.24,-3.24 Pd +0.00,+0.01,+0.01,+0.00

The lowest order's own cell after that relaxation, and its moments over 0.3 μB, polymorph F3
a =   7.1070  -0.0132   0.0474  (Å; length 7.107)
b =   0.2486   7.2454  -0.0336  (Å; length 7.250)
c =   2.5561   0.5213  15.5121  (Å; length 15.730)
element  fractional position   moment (μB)
V        0.5069 0.4045 0.0086  +0.76
V        0.4859 0.1064 0.4983  +0.76
Mn       0.9816 0.6052 0.5023  +3.31
Mn       0.5089 0.9030 0.0066  -3.31

Starting structure, polymorph S144, as r²SCAN+rVV10 relaxed it
atoms  volume (Å³ an atom)
54     14.692

Our DFT code, linear response in r²SCAN+U, polymorph S144, in a first state, with U in = Mn 4.0 eV, Pd 4.0 eV, V 4.0 eV, cell repeated 1×1×1
Crystal: 54 atoms, lattice volume = 793.348 Å³
V (atom 42 and its equivalents): n₀ = 2.7891, χ₀ = -0.4635 eV⁻¹, χ = -0.1239 eV⁻¹, U = 5.914 eV
V (atom 44 and its equivalents): n₀ = 2.7921, χ₀ = -0.4617 eV⁻¹, χ = -0.1237 eV⁻¹, U = 5.919 eV
V (atom 46 and its equivalents): n₀ = 2.8412, χ₀ = -0.3087 eV⁻¹, χ = -0.1182 eV⁻¹, U = 5.220 eV
V (atom 47 and its equivalents): n₀ = 2.8345, χ₀ = -0.3115 eV⁻¹, χ = -0.1191 eV⁻¹, U = 5.183 eV
Mn (atom 48 and its equivalents): n₀ = 4.7859, χ₀ = -0.1486 eV⁻¹, χ = -0.0853 eV⁻¹, U = 4.982 eV
Mn (atom 49 and its equivalents): n₀ = 4.7821, χ₀ = -0.1469 eV⁻¹, χ = -0.0849 eV⁻¹, U = 4.962 eV
Pd (atom 50 and its equivalents): n₀ = 8.5042, χ₀ = -0.1192 eV⁻¹, χ = -0.0866 eV⁻¹, U = 3.129 eV
Pd (atom 51 and its equivalents): n₀ = 8.5045, χ₀ = -0.1132 eV⁻¹, χ = -0.0840 eV⁻¹, U = 3.062 eV
(the other sites' lines are left out, though they count in each element's mean)

Our DFT code, linear response in r²SCAN+U, polymorph S144, in the lowest state of the search below, with U in = Mn 4.97 eV, Pd 3.07 eV, V 5.68 eV, cell repeated 1×1×1
Crystal: 54 atoms, lattice volume = 793.348 Å³
V (atom 42 and its equivalents): n₀ = 2.7349, χ₀ = -0.4527 eV⁻¹, χ = -0.1233 eV⁻¹, U = 5.904 eV
V (atom 44 and its equivalents): n₀ = 2.7381, χ₀ = -0.4508 eV⁻¹, χ = -0.1231 eV⁻¹, U = 5.908 eV
V (atom 46 and its equivalents): n₀ = 2.7826, χ₀ = -0.2943 eV⁻¹, χ = -0.1162 eV⁻¹, U = 5.208 eV
V (atom 47 and its equivalents): n₀ = 2.7757, χ₀ = -0.2978 eV⁻¹, χ = -0.1171 eV⁻¹, U = 5.180 eV
Mn (atom 48 and its equivalents): n₀ = 4.7682, χ₀ = -0.1441 eV⁻¹, χ = -0.0834 eV⁻¹, U = 5.043 eV
Mn (atom 49 and its equivalents): n₀ = 4.7627, χ₀ = -0.1416 eV⁻¹, χ = -0.0828 eV⁻¹, U = 5.002 eV
Pd (atom 50 and its equivalents): n₀ = 8.5071, χ₀ = -0.1282 eV⁻¹, χ = -0.0910 eV⁻¹, U = 3.160 eV
Pd (atom 51 and its equivalents): n₀ = 8.5076, χ₀ = -0.1178 eV⁻¹, χ = -0.0866 eV⁻¹, U = 3.047 eV
(the other sites' lines are left out, though they count in each element's mean)

U by element, polymorph S144. The U used comes from the state before the last search, as the mean over that element's sites, and the last column is how far it moves when recalculated in that search's lowest state
element  U used (eV)  from             change (eV)
Mn       4.97         linear response  0.05
Pd       3.07         linear response  0.01
V        5.68         linear response  -0.01

Occupation-matrix control in r²SCAN+U, polymorph S144, V with 0 electrons on four of the cell's six V ions, over which the whole cell's energy is shared, while the others start as they last ended: 1 of 1 starts converged (the shell has 1 high-spin filling), and the lowest 1 are listed
start           above lowest (eV an ion)  gap (eV)  moments (μB)
↑ none, ↓ none  0.0000                    1.73      V |m| 0.01 to 0.79 Mn +3.38,+3.36 Pd |m| 0.00 to 0.01

Occupation-matrix control in r²SCAN+U, polymorph S144, V with 1 electrons on two of the cell's six V ions, over which the whole cell's energy is shared, while the others start as they last ended: 5 of 5 starts converged (the shell has 5 high-spin fillings), and the lowest 5 are listed
start            above lowest (eV an ion)  gap (eV)  moments (μB)
↑ xy, ↓ none     0.0000                    1.73      V |m| 0.01 to 0.79 Mn +3.38,+3.36 Pd |m| 0.00 to 0.01
↑ z2, ↓ none     0.0000                    1.73      V |m| 0.01 to 0.79 Mn +3.38,+3.36 Pd |m| 0.00 to 0.01
↑ yz, ↓ none     0.7427                    1.41      V |m| 0.01 to 0.77 Mn +3.37,+3.36 Pd |m| 0.00 to 0.01
↑ xz, ↓ none     0.7657                    1.49      V |m| 0.01 to 0.77 Mn +3.37,+3.35 Pd |m| 0.00 to 0.01
↑ x2-y2, ↓ none  1.9263                    0.86      V |m| 0.01 to 0.75 Mn +3.38,+3.42 Pd |m| 0.00 to 0.04

Occupation-matrix control in r²SCAN+U, polymorph S144, Mn with 4 electrons: 9 of 9 starts converged (the shell has 5 high-spin fillings), and the lowest 9 are listed
start                     above lowest (eV an ion)  gap (eV)  moments (μB)
↑ z2 xz yz xy, ↓ none     0.0000                    1.73      V |m| 0.01 to 0.79 Mn +3.37,+3.36 Pd |m| 0.00 to 0.01
↑ z2 yz x2-y2 xy, ↓ none  0.0000                    1.73      V |m| 0.01 to 0.79 Mn +3.37,+3.36 Pd |m| 0.00 to 0.01
↑ z2 xz yz x2-y2, ↓ none  0.0000                    1.73      V |m| 0.01 to 0.79 Mn +3.38,+3.36 Pd |m| 0.00 to 0.01
↑ z2 xz x2-y2 xy, ↓ none  0.0000                    1.73      V |m| 0.01 to 0.79 Mn +3.37,+3.36 Pd |m| 0.00 to 0.01
↑ xz yz x2-y2 xy, ↓ none  0.4868                    0.76      V |m| 0.00 to 0.79 Mn +3.33,+3.36 Pd |m| 0.00 to 0.02
↑ xz yz xy, ↓ yz          1.1945                    2.36      V |m| 0.00 to 0.79 Mn +1.67,+1.66 Pd |m| 0.00 to 0.01
↑ yz xy, ↓ yz xy          1.6356                    2.32      V |m| 0.00 to 0.79 Mn +0.00,+0.00 Pd |m| 0.00 to 0.01
↑ xz yz, ↓ xz yz          1.6412                    2.33      V |m| 0.00 to 0.79 Mn -0.00,+0.00 Pd |m| 0.00 to 0.01
↑ xz yz xy, ↓ xy          1.8238                    1.84      V |m| 0.00 to 0.79 Mn +1.70,+1.69 Pd |m| 0.00 to 0.01

Occupation-matrix control in r²SCAN+U, polymorph S144, Pd with 8 electrons: 12 of 12 starts converged (the shell has 10 high-spin fillings), and the lowest 10 are listed
start                               above lowest (eV an ion)  gap (eV)  moments (μB)
↑ z2 xz yz x2-y2 xy, ↓ z2 xz x2-y2  0.0000                    1.73      V |m| 0.01 to 0.79 Mn +3.37,+3.36 Pd |m| 0.00 to 0.01
↑ z2 xz yz x2-y2 xy, ↓ z2 yz x2-y2  0.0000                    1.73      V |m| 0.01 to 0.79 Mn +3.37,+3.36 Pd |m| 0.00 to 0.01
↑ z2 xz yz xy, ↓ z2 xz yz xy        0.0000                    1.73      V |m| 0.01 to 0.79 Mn +3.37,+3.36 Pd |m| 0.00 to 0.01
↑ xz yz x2-y2 xy, ↓ xz yz x2-y2 xy  0.0000                    1.73      V |m| 0.01 to 0.79 Mn +3.37,+3.36 Pd |m| 0.00 to 0.01
↑ z2 xz yz x2-y2 xy, ↓ z2 x2-y2 xy  0.2176                    0.66      V |m| 0.01 to 0.80 Mn +3.38,+3.36 Pd |m| 0.00 to 1.31
↑ z2 xz yz x2-y2 xy, ↓ xz yz x2-y2  0.4106                    0.98      V |m| 0.01 to 0.80 Mn +3.42,+3.42 Pd |m| 0.01 to 1.31
↑ z2 xz yz x2-y2 xy, ↓ xz yz xy     0.8744                    0.31      F |m| 0.00 to 0.13 V |m| 0.01 to 0.81 Mn +3.45,+3.44 Pd |m| 1.27 to 1.32
↑ z2 xz yz x2-y2 xy, ↓ z2 xz yz     0.8744                    0.31      F |m| 0.00 to 0.13 V |m| 0.01 to 0.81 Mn +3.45,+3.44 Pd |m| 1.27 to 1.32
↑ z2 xz yz x2-y2 xy, ↓ yz x2-y2 xy  0.8744                    0.31      F |m| 0.00 to 0.13 V |m| 0.01 to 0.81 Mn +3.45,+3.44 Pd |m| 1.27 to 1.32
↑ z2 xz yz x2-y2 xy, ↓ xz x2-y2 xy  0.8790                    0.03      F |m| 0.00 to 0.11 V |m| 0.01 to 0.81 Mn +3.45,+3.46 Pd |m| 1.16 to 1.32

U-ramping in r²SCAN+U, polymorph S144
share of U  E (eV)        gap (eV)
0           -87280.29161  0.649
0.1         -87276.29018  0.82
0.2         -87272.33235  0.953
0.4         -87264.52715  1.176
0.6         -87256.8528   1.372
0.8         -87249.30123  1.556
1           -87241.87035  1.729

The routes to the ground state at that U, polymorph S144. Each is named for its start, which the run is free to leave. The fillings tried have the nominal charge's count of electrons, or one within an electron of it. Where none of them beat the state that the search began with, an element's lowest filling is that state's
route                          E (eV)        gap (eV)  moments (μB)
lowest of all                  -87241.87039  1.731     V +0.01,+0.01,+0.01,+0.01,+0.79,+0.79 Mn +3.38,+3.36 Pd -0.00,+0.01,+0.00,+0.00
each element's lowest filling  -87241.87036  1.729     V +0.01,+0.01,+0.01,+0.01,+0.79,+0.79 Mn +3.37,+3.36 Pd -0.00,+0.01,+0.00,+0.00
Our code's search              -87241.86841  1.731     V -0.01,-0.01,+0.01,+0.01,+0.79,+0.79 Mn -3.37,+3.36 Pd -0.00,+0.00,-0.00,+0.00
U-ramping                      -87241.87035  1.729     V +0.01,+0.01,+0.01,+0.01,+0.79,+0.79 Mn +3.37,+3.36 Pd -0.00,+0.01,+0.00,+0.00

Unlike fillings after relaxation of the cell and atoms in r²SCAN+U+D4, polymorph S144. The spin orders are calculated on filling 1
state                      atoms  volume (Å³ an atom)  space group  E (eV)        gap (eV)  moments (μB)
filling 1                  54     15.18                P-1          -87244.33425  1.617     V +0.01,+0.01,+0.01,+0.01,+0.80,+0.80 Mn +3.41,+3.38 Pd -0.00,+0.01,+0.00,-0.00
filling 2 (stopped short)  54     14.736               P-1          -87243.73241  0.83      F |m| 0.00 to 0.13 V +0.02,+0.02,+0.01,+0.01,+0.85,+0.84 Mn +3.37,+3.36 Pd +1.41,+1.46,+1.46,+1.41
filling 3                  54     14.517               P-1          -87244.46429  0.468     V +0.02,+0.02,+0.01,+0.01,+0.81,+0.80 Mn +3.42,+3.38 Pd +0.01,+0.01,+0.00,+1.44

The same in HSE06+D4, polymorph S144
state      E (eV)        gap (eV)  moments (μB)
filling 3  -87122.72122  1.313     V +0.02,+0.02,+0.00,+0.00,+0.77,+0.76 Mn +3.33,+3.30 Pd +0.01,+0.01,+0.00,+1.43
filling 1  -87123.04724  2.268     V +0.01,+0.01,+0.00,+0.00,+0.76,+0.76 Mn +3.33,+3.30 Pd -0.00,+0.01,+0.01,+0.00

The primitive cell to which the supercells and wavevectors below refer, and its spins, polymorph S144
a =   7.1682   0.0185  -0.0216  (Å; length 7.168)
b =   0.0093   7.1310   0.0224  (Å; length 7.131)
c =  -3.4293  -1.7341  16.0408  (Å; length 16.495)
element  fractional position   moment (μB)
V        0.5010 0.4998 0.9999  +0.80
V        0.4995 0.0008 0.5000  +0.80
Mn       0.9995 0.5007 0.5000  +3.41
Mn       0.0010 0.4998 0.9999  +3.38

Collinear spin orders in r²SCAN+U, polymorph S144: the lowest 14 of 31, each against parallel spins in its own supercell (rows of the matrix on the primitive cell)
supercell    spins     above parallel (meV a primitive cell)  gap (eV)
100/010/002  uuuuuddu  -0.003                                 1.62
100/010/001  uddu      0.007                                  1.62
100/010/001  uduu      2.182                                  1.62
100/010/001  uudu      2.185                                  1.62
100/011/002  uduuduuu  3.298                                  1.62
100/011/002  ududduud  3.315                                  1.62
200/010/001  uduuduuu  3.707                                  1.62
200/010/001  ududduud  3.733                                  1.62
100/010/001  uddd      3.826                                  1.62
100/010/001  uuud      3.853                                  1.62
101/011/002  uuudddud  4.027                                  1.62
100/010/001  uudd      6.008                                  1.62
100/010/001  udud      6.021                                  1.62
200/010/001  uduuuddd  6.071                                  1.67

The order that is called the lowest from here on, polymorph S144
uuuu in 100/010/001
It lies 0.003 meV a primitive cell above uuuuuddu in 100/010/002, and is taken because a near-tie goes to the earlier supercell in a fixed list, and to parallel spins.

Heisenberg fit, E = −Σ J s·s′ over pairs of unit spins within 9.0 Å, polymorph S144: 31 orders, rms energy 7.506 meV, rms miss of an order that is left out 0.093 meV
pair   distance (Å)  pairs a cell  J (meV)         error (meV)
Mn–Mn  7.13–7.13     2             1.289           0.010
Mn–Mn  7.17–7.17     2             0.779           0.009
Mn–Mn  8.24–8.25     2             0.005           0.009
Mn–V   3.58–3.58     2             0.956           0.009
Mn–V   5.05–5.07     3             0.258           0.008
Mn–V   5.07–5.07     1             0.309           0.016
Mn–V   7.97–7.97     2             -0.000          0.115
Mn–V   7.99–7.99     2             not determined
Mn–V   8.27–8.27     2             -0.003          0.010
Mn–V   8.67–8.67     2             -0.001          0.009
V–V    7.13–7.13     2             0.077           0.010
V–V    7.17–7.17     2             0.184           0.009
V–V    8.64–8.65     2             -0.000          0.006




Classical Monte Carlo on the fitted couplings, without anisotropy, polymorph S144. Those that aren't determined keep the damped fit's own values. The order parameter m is the root of the spins' share in their strongest wavevector, and the other columns are the largest cell's. χ is from the net moment's mean square with nothing subtracted, so in a cell with a net moment it grows with the cell
T (K)  m, 288 spins  m, 1024 spins  m, 3456 spins  C (k_B a spin)  χ (μB/T a spin)  net moment / saturation  wavevector
0.951  0.781         0.725          0.678          0.99            528              0.383                    0 0 0.167
1.26   0.798         0.708          0.607          1.00            897              0.576                    0 0 0
1.68   0.822         0.708          0.606          1.22            437              0.460                    0 0 0.333
2.07   0.763         0.657          0.618          1.14            259              0.392                    0 0 0.167
2.75   0.768         0.678          0.561          0.84            283              0.467                    0 0 0.167
3.65   0.704         0.585          0.524          1.13            43.5             0.212                    0 0 0.333
4.84   0.664         0.572          0.495          1.35            33.1             0.207                    0 0 0.333
5.99   0.618         0.515          0.470          1.12            16.8             0.158                    0 0 0.333
7.94   0.538         0.441          0.373          1.37            16.1             0.186                    0 0 0.167
10     0.462         0.365          0.272          1.38            8.58             0.149                    0 0 0.333
13     0.319         0.229          0.140          0.76            1.25             0.064                    0 0 0.167
17.3   0.256         0.163          0.097          0.37            0.357            0.040                    0 0 0.167

Peaks in that Monte Carlo, polymorph S144
spins  peak of m's variance (K)  maximum of smoothed C (K)  its height (k_B a spin)
288    1.19                      9.82                       1.37
1024   2.18                      11.3                       1.30
3456   2.97                      8.53                       1.37
peak of m's variance for 8 sets of couplings drawn from the fit's errors, each cooled through half as many temperatures, 288 spins (K): 1.78, 0.69, 1.01, 2.54, 2.5, 4.08, 2.85, 0.76
their standard deviation (K): 1.19
m at the lowest temperature (0.469 K), from the smallest cell to the largest: 0.770, 0.900, 0.803
the largest cell's strongest wavevector at the 28 temperatures below the peak: 0 0 0.167 at 20; 0 0 0 at 5; 0 0 0.333 at 3
its highest m there: 0.803

The lowest order after its own relaxation in r²SCAN+U+D4, polymorph S144
state         atoms  volume (Å³ an atom)  space group  E (eV)        gap (eV)  moments (μB)
lowest order  54     15.18                P-1          -87244.33425  1.618     V +0.01,+0.01,+0.01,+0.01,+0.80,+0.80 Mn +3.41,+3.38 Pd -0.00,+0.01,+0.00,-0.00


Our DFT code, the lowest of the runs with spin–orbit coupling, polymorph S144. Fully relativistic potentials give this energy a zero of its own.
  R²SCAN+U gives a shell that isn't half full too little orbital moment, in an f shell by several times, so its orbital and total
  moments here are unreliable
Magnetization: |M| = 9.9948 μB,  M = (+1.7372, +2.9959, +9.3756) μB
E sigma→0 (E₀):  -87203.682733 eV
--- Hubbard shell moments (per corrected site; Tr N in electrons; μ in μ_B) ---
  shell 0 (V): Tr N=2.7322  μ_S=(+0.0021, +0.0037, +0.0116)  μ_L=(-0.0001, +0.0000, -0.0001)  μ=(+0.0021, +0.0037, +0.0116)
  shell 1 (V): Tr N=2.7322  μ_S=(+0.0022, +0.0037, +0.0117)  μ_L=(-0.0001, +0.0000, -0.0001)  μ=(+0.0021, +0.0037, +0.0116)
  shell 2 (V): Tr N=2.7343  μ_S=(+0.0016, +0.0028, +0.0089)  μ_L=(+0.0000, -0.0001, -0.0001)  μ=(+0.0017, +0.0027, +0.0088)
  shell 3 (V): Tr N=2.7343  μ_S=(+0.0017, +0.0029, +0.0089)  μ_L=(+0.0000, -0.0001, -0.0001)  μ=(+0.0017, +0.0027, +0.0089)
  shell 4 (V): Tr N=2.7671  μ_S=(+0.1843, +0.3182, +1.0047)  μ_L=(-0.0026, -0.0059, -0.0166)  μ=(+0.1817, +0.3123, +0.9881)
  (the other shells' lines are left out)



Our DFT code, high-frequency dielectric tensor by linear response in HSE06, polymorph S144, and the hybrid's share of exact exchange
  2.537   -0.003   -0.007
 -0.003    2.557   -0.005
 -0.007   -0.005    2.259
3 / trace = 3 / 7.352 = 0.408
Our DFT code warned that the k-mesh looks too coarse for this response.

On the structure relaxed in r2SCAN+EpsX+D4, polymorph S144 (54 atoms, P-1, 14.999 Å³ an atom). The gaps are between the points of a coarse k-mesh, and so are upper limits
method and order              E (eV)        gap (eV)  net moment (μB)  moments (μB)
r2SCAN+EpsX+D4, lowest order  -87224.88106  5.324     10.0             V +0.00,+0.00,+0.00,+0.00,+0.76,+0.76 Mn +3.33,+3.30 Pd +0.01,+0.01,+0.00,-0.01
HSE06+D4, lowest order        -87123.0827   2.434     10.0             V +0.01,+0.01,+0.00,+0.00,+0.74,+0.74 Mn +3.26,+3.24 Pd +0.00,+0.01,+0.01,+0.00

The lowest order's own cell after that relaxation, and its moments over 0.3 μB, polymorph S144
a =   7.1883   0.0105   0.0060  (Å; length 7.188)
b =   0.0011   7.1343  -0.0704  (Å; length 7.135)
c =  -3.3753  -1.9392  15.8101  (Å; length 16.282)
element  fractional position   moment (μB)
V        0.5003 0.5004 0.9999  +0.76
V        0.5004 0.0001 0.4999  +0.76
Mn       0.0004 0.5001 0.4999  +3.33
Mn       0.0003 0.5004 0.9999  +3.31

Starting structure, polymorph S160, as r²SCAN+rVV10 relaxed it
atoms  volume (Å³ an atom)
27     13.327

Our DFT code, linear response in r²SCAN+U, polymorph S160, in a first state, with U in = Mn 4.0 eV, Pd 4.0 eV, V 4.0 eV, cell repeated 2×1×1
Crystal: 54 atoms, lattice volume = 719.639 Å³
V (atom 21 and its equivalents): n₀ = 2.8159, χ₀ = -0.3044 eV⁻¹, χ = -0.1181 eV⁻¹, U = 5.183 eV
V (atom 22 and its equivalents): n₀ = 2.7948, χ₀ = -0.5032 eV⁻¹, χ = -0.1240 eV⁻¹, U = 6.059 eV
V (atom 23 and its equivalents): n₀ = 2.8163, χ₀ = -0.4631 eV⁻¹, χ = -0.1246 eV⁻¹, U = 5.864 eV
Mn (atom 24 and its equivalents): n₀ = 4.8218, χ₀ = -0.1462 eV⁻¹, χ = -0.0827 eV⁻¹, U = 5.252 eV
Pd (atom 25 and its equivalents): n₀ = 8.5111, χ₀ = -0.1267 eV⁻¹, χ = -0.0889 eV⁻¹, U = 3.336 eV
Pd (atom 26 and its equivalents): n₀ = 8.4993, χ₀ = -0.1493 eV⁻¹, χ = -0.0963 eV⁻¹, U = 3.608 eV

Our DFT code, linear response in r²SCAN+U, polymorph S160, in the lowest state of the search below, with U in = Mn 5.25 eV, Pd 3.47 eV, V 5.7 eV, cell repeated 2×1×1
Crystal: 54 atoms, lattice volume = 719.639 Å³
V (atom 21 and its equivalents): n₀ = 2.7548, χ₀ = -0.2893 eV⁻¹, χ = -0.1158 eV⁻¹, U = 5.178 eV
V (atom 22 and its equivalents): n₀ = 2.7410, χ₀ = -0.5045 eV⁻¹, χ = -0.1235 eV⁻¹, U = 6.088 eV
V (atom 23 and its equivalents): n₀ = 2.7632, χ₀ = -0.4545 eV⁻¹, χ = -0.1241 eV⁻¹, U = 5.855 eV
Mn (atom 24 and its equivalents): n₀ = 4.7958, χ₀ = -0.1376 eV⁻¹, χ = -0.0797 eV⁻¹, U = 5.271 eV
Pd (atom 25 and its equivalents): n₀ = 8.5139, χ₀ = -0.1325 eV⁻¹, χ = -0.0914 eV⁻¹, U = 3.372 eV
Pd (atom 26 and its equivalents): n₀ = 8.5012, χ₀ = -0.1579 eV⁻¹, χ = -0.0991 eV⁻¹, U = 3.653 eV

U by element, polymorph S160. The U used comes from the state before the last search, as the mean over that element's sites, and the last column is how far it moves when recalculated in that search's lowest state
element  U used (eV)  from             change (eV)
Mn       5.25         linear response  0.02
Pd       3.47         linear response  0.04
V        5.7          linear response  0.01

Occupation-matrix control in r²SCAN+U, polymorph S160, V with 1 electrons on one of the cell's three V ions, over which the whole cell's energy is shared, while the others start as they last ended: 5 of 5 starts converged (the shell has 5 high-spin fillings), and the lowest 5 are listed
start            above lowest (eV an ion)  gap (eV)  moments (μB)
↑ xy, ↓ none     0.0000                    1.11      V |m| 0.00 to 0.78 Mn +3.21 Pd +0.00,-0.00
↑ z2, ↓ none     0.0000                    1.11      V |m| 0.00 to 0.78 Mn +3.21 Pd +0.00,-0.00
↑ xz, ↓ none     0.3708                    1.08      V |m| 0.00 to 0.77 Mn +3.21 Pd +0.00,-0.00
↑ yz, ↓ none     0.4087                    1.09      V |m| 0.00 to 0.77 Mn +3.21 Pd +0.00,-0.00
↑ x2-y2, ↓ none  2.2755                    0.25      V |m| 0.00 to 0.76 Mn +3.25 Pd -0.00,-0.00

Occupation-matrix control in r²SCAN+U, polymorph S160, V with 0 electrons on two of the cell's three V ions, over which the whole cell's energy is shared, while the others start as they last ended: 1 of 1 starts converged (the shell has 1 high-spin filling), and the lowest 1 are listed
start           above lowest (eV an ion)  gap (eV)  moments (μB)
↑ none, ↓ none  0.0000                    1.11      V |m| 0.00 to 0.78 Mn +3.21 Pd +0.00,-0.00

Occupation-matrix control in r²SCAN+U, polymorph S160, Mn with 4 electrons: 9 of 9 starts converged (the shell has 5 high-spin fillings), and the lowest 9 are listed
start                     above lowest (eV an ion)  gap (eV)  moments (μB)
↑ xz yz x2-y2 xy, ↓ none  0.0000                    1.11      V |m| 0.00 to 0.78 Mn +3.21 Pd +0.00,-0.00
↑ z2 yz x2-y2 xy, ↓ none  0.0000                    1.11      V |m| 0.00 to 0.78 Mn +3.21 Pd +0.00,-0.00
↑ z2 xz x2-y2 xy, ↓ none  0.0000                    1.11      V |m| 0.00 to 0.78 Mn +3.21 Pd +0.00,-0.00
↑ z2 xz yz x2-y2, ↓ none  0.0000                    1.11      V |m| 0.00 to 0.78 Mn +3.21 Pd +0.00,-0.00
↑ z2 xz yz xy, ↓ none     1.5089                    0.22      F |m| 0.00 to 0.15 V |m| 0.00 to 0.79 Mn +3.10 Pd -0.00,-0.00
↑ xz yz xy, ↓ xy          1.5122                    1.10      V |m| 0.00 to 0.76 Mn +1.58 Pd +0.00,-0.00
↑ xz xy, ↓ xz xy          1.7481                    1.11      V |m| 0.00 to 0.76 Mn +0.00 Pd +0.00,-0.00
↑ xz yz xy, ↓ yz          2.0256                    1.09      V |m| 0.00 to 0.77 Mn +1.61 Pd +0.00,+0.00
↑ yz xy, ↓ yz xy          3.6548                    1.15      V |m| 0.00 to 0.76 Mn +0.00 Pd +0.00,-0.00

Occupation-matrix control in r²SCAN+U, polymorph S160, Pd with 8 electrons: 12 of 12 starts converged (the shell has 10 high-spin fillings), and the lowest 10 are listed
start                               above lowest (eV an ion)  gap (eV)  moments (μB)
↑ z2 xz yz xy, ↓ z2 xz yz xy        0.0000                    1.11      V |m| 0.00 to 0.78 Mn +3.21 Pd -0.00,-0.00
↑ xz yz x2-y2 xy, ↓ xz yz x2-y2 xy  0.0000                    1.09      V |m| 0.00 to 0.78 Mn +3.21 Pd -0.00,-0.00
↑ z2 xz yz x2-y2 xy, ↓ z2 yz x2-y2  0.2874                    0.00      V |m| 0.00 to 0.78 Mn +3.21 Pd +0.02,+1.11
↑ z2 xz yz x2-y2 xy, ↓ xz yz x2-y2  0.2989                    0.00      V |m| 0.00 to 0.78 Mn +3.21 Pd +1.19,+0.05
↑ z2 xz yz x2-y2 xy, ↓ xz x2-y2 xy  0.2989                    0.00      V |m| 0.00 to 0.78 Mn +3.21 Pd +1.19,+0.05
↑ z2 xz yz x2-y2 xy, ↓ yz x2-y2 xy  0.2989                    0.00      V |m| 0.00 to 0.78 Mn +3.21 Pd +1.19,+0.05
↑ z2 xz yz x2-y2 xy, ↓ z2 xz x2-y2  0.2989                    0.00      V |m| 0.00 to 0.78 Mn +3.21 Pd +1.19,+0.05
↑ z2 xz yz x2-y2 xy, ↓ z2 xz yz     0.4857                    0.02      V |m| 0.01 to 0.78 Mn +3.20 Pd +1.20,+1.19
↑ z2 xz yz x2-y2 xy, ↓ xz yz xy     0.4858                    0.03      V |m| 0.01 to 0.78 Mn +3.20 Pd +1.20,+1.19
↑ z2 xz yz x2-y2 xy, ↓ z2 xz xy     0.8785                    0.02      F |m| 0.00 to 0.13 V |m| 0.00 to 0.78 Mn +3.21 Pd +1.26,+1.25
